# Phonons of S1 in DFT: YMnCNO3

Calculated with VASP (r²SCAN+rVV10) and phonopy.

## The displacements

| Run | Atom | Displacement (Å) | Energy above the undisplaced cell (meV) | Restoring force over displacement (eV/Å²) | Electronic steps |
| --- | --- | --- | --- | --- | --- |
| 1 | C 1 | 0.0200 0.0001 −0.0001 | 8.20 | 39.576 | 23 |
| 2 | C 1 | −0.0039 0.0196 −0.0000 | 12.33 | 61.710 | 22 |
| 3 | C 1 | −0.0030 −0.0028 0.0196 | 12.48 | 63.494 | 22 |
| 4 | C 3 | 0.0200 0.0001 −0.0001 | 2.78 | 13.883 | 23 |
| 5 | C 3 | −0.0039 0.0196 −0.0000 | 22.98 | 115.027 | 23 |
| 6 | C 3 | −0.0030 −0.0028 0.0196 | 9.29 | 46.424 | 22 |
| 7 | C 7 | 0.0200 0.0001 −0.0001 | 2.64 | 13.214 | 23 |
| 8 | C 7 | −0.0039 0.0196 −0.0000 | 20.57 | 102.905 | 23 |
| 9 | C 7 | −0.0030 −0.0028 0.0196 | 12.67 | 63.315 | 22 |
| 10 | N 9 | 0.0200 0.0001 −0.0001 | 1.58 | 7.938 | 23 |
| 11 | N 9 | −0.0039 0.0196 −0.0000 | 13.03 | 62.655 | 23 |
| 12 | N 9 | −0.0030 −0.0028 0.0196 | 5.23 | 25.532 | 23 |
| 13 | N 13 | 0.0200 0.0001 −0.0001 | 1.31 | 6.343 | 23 |
| 14 | N 13 | −0.0039 0.0196 −0.0000 | 11.22 | 54.723 | 22 |
| 15 | N 13 | −0.0030 −0.0028 0.0196 | 7.90 | 38.745 | 22 |
| 16 | O 17 | 0.0200 0.0001 −0.0001 | 2.78 | 10.248 | 23 |
| 17 | O 17 | −0.0039 0.0196 −0.0000 | 5.98 | 30.069 | 22 |
| 18 | O 17 | −0.0030 −0.0028 0.0196 | 6.21 | 32.287 | 22 |
| 19 | O 19 | 0.0200 0.0001 −0.0001 | 1.05 | 5.605 | 23 |
| 20 | O 19 | −0.0039 0.0196 −0.0000 | 1.31 | 5.803 | 23 |
| 21 | O 19 | −0.0030 −0.0028 0.0196 | 1.22 | 6.653 | 23 |
| 22 | O 21 | 0.0200 0.0001 −0.0001 | 3.07 | 15.153 | 22 |
| 23 | O 21 | −0.0039 0.0196 −0.0000 | 2.63 | 12.691 | 22 |
| 24 | O 21 | −0.0030 −0.0028 0.0196 | 3.27 | 15.442 | 22 |
| 25 | O 23 | 0.0200 0.0001 −0.0001 | 2.26 | 12.165 | 22 |
| 26 | O 23 | −0.0039 0.0196 −0.0000 | 9.51 | 47.641 | 23 |
| 27 | O 23 | −0.0030 −0.0028 0.0196 | 2.21 | 10.940 | 23 |
| 28 | O 27 | 0.0200 0.0001 −0.0001 | 3.53 | 21.616 | 22 |
| 29 | O 27 | −0.0039 0.0196 −0.0000 | 3.26 | 14.948 | 23 |
| 30 | O 27 | −0.0030 −0.0028 0.0196 | 8.74 | 42.221 | 23 |
| 31 | O 33 | 0.0200 0.0001 −0.0001 | 2.52 | 13.126 | 22 |
| 32 | O 33 | −0.0039 0.0196 −0.0000 | 2.12 | 10.253 | 23 |
| 33 | O 33 | −0.0030 −0.0028 0.0196 | 2.58 | 14.039 | 22 |
| 34 | Mn 41 | 0.0200 0.0001 −0.0001 | 0.83 | 4.939 | 23 |
| 35 | Mn 41 | −0.0039 0.0196 −0.0000 | 1.12 | 4.721 | 22 |
| 36 | Mn 41 | −0.0030 −0.0028 0.0196 | 2.83 | 14.028 | 23 |
| 37 | Mn 43 | 0.0200 0.0001 −0.0001 | 0.90 | 3.848 | 23 |
| 38 | Mn 43 | −0.0039 0.0196 −0.0000 | 1.59 | 7.054 | 23 |
| 39 | Mn 43 | −0.0030 −0.0028 0.0196 | 3.58 | 18.434 | 23 |
| 40 | Y 49 | 0.0200 0.0001 −0.0001 | 3.77 | 19.505 | 22 |
| 41 | Y 49 | −0.0039 0.0196 −0.0000 | 3.55 | 16.700 | 22 |
| 42 | Y 49 | −0.0030 −0.0028 0.0196 | 2.25 | 10.914 | 22 |
| 43 | Y 51 | 0.0200 0.0001 −0.0001 | 3.61 | 17.047 | 22 |
| 44 | Y 51 | −0.0039 0.0196 −0.0000 | 2.40 | 14.413 | 22 |
| 45 | Y 51 | −0.0030 −0.0028 0.0196 | 2.74 | 12.530 | 22 |
| 46 | C 1 | −0.0200 −0.0001 0.0001 | 7.86 | 40.721 | 22 |
| 47 | C 1 | 0.0039 −0.0196 0.0000 | 13.02 | 65.185 | 23 |
| 48 | C 1 | 0.0030 0.0028 −0.0196 | 12.47 | 61.329 | 22 |
| 49 | N 9 | −0.0200 −0.0001 0.0001 | 1.54 | 7.690 | 22 |
| 50 | N 9 | 0.0039 −0.0196 0.0000 | 13.37 | 69.455 | 23 |
| 51 | N 9 | 0.0030 0.0028 −0.0196 | 5.04 | 25.737 | 23 |
| 52 | N 13 | −0.0200 −0.0001 0.0001 | 1.25 | 6.457 | 22 |
| 53 | N 13 | 0.0039 −0.0196 0.0000 | 11.72 | 60.048 | 23 |
| 54 | N 13 | 0.0030 0.0028 −0.0196 | 7.46 | 38.024 | 23 |
| 55 | O 17 | −0.0200 −0.0001 0.0001 | 1.29 | 10.074 | 23 |
| 56 | O 17 | 0.0039 −0.0196 0.0000 | 6.39 | 31.810 | 23 |
| 57 | O 17 | 0.0030 0.0028 −0.0196 | 6.39 | 30.759 | 22 |
| 58 | O 19 | −0.0200 −0.0001 0.0001 | 1.23 | 5.770 | 23 |
| 59 | O 19 | 0.0039 −0.0196 0.0000 | 1.00 | 5.736 | 22 |
| 60 | O 19 | 0.0030 0.0028 −0.0196 | 1.45 | 6.709 | 23 |
| 61 | O 21 | −0.0200 −0.0001 0.0001 | 3.00 | 15.193 | 22 |
| 62 | O 21 | 0.0039 −0.0196 0.0000 | 2.41 | 12.518 | 22 |
| 63 | O 21 | 0.0030 0.0028 −0.0196 | 3.10 | 16.431 | 22 |
| 64 | O 23 | −0.0200 −0.0001 0.0001 | 2.57 | 11.987 | 22 |
| 65 | O 23 | 0.0039 −0.0196 0.0000 | 8.46 | 42.309 | 23 |
| 66 | O 23 | 0.0030 0.0028 −0.0196 | 2.19 | 11.060 | 22 |
| 67 | O 27 | −0.0200 −0.0001 0.0001 | 4.97 | 20.867 | 23 |
| 68 | O 27 | 0.0039 −0.0196 0.0000 | 2.71 | 14.889 | 23 |
| 69 | O 27 | 0.0030 0.0028 −0.0196 | 8.87 | 45.859 | 22 |
| 70 | O 33 | −0.0200 −0.0001 0.0001 | 2.74 | 13.181 | 23 |
| 71 | O 33 | 0.0039 −0.0196 0.0000 | 1.98 | 10.249 | 23 |
| 72 | O 33 | 0.0030 0.0028 −0.0196 | 2.89 | 13.303 | 22 |
| 73 | Mn 41 | −0.0200 −0.0001 0.0001 | 1.07 | 5.123 | 23 |
| 74 | Mn 41 | 0.0039 −0.0196 0.0000 | 0.91 | 5.273 | 23 |
| 75 | Mn 41 | 0.0030 0.0028 −0.0196 | 2.83 | 14.159 | 22 |
| 76 | Mn 43 | −0.0200 −0.0001 0.0001 | 0.72 | 4.206 | 22 |
| 77 | Mn 43 | 0.0039 −0.0196 0.0000 | 1.16 | 6.276 | 23 |
| 78 | Mn 43 | 0.0030 0.0028 −0.0196 | 3.87 | 18.692 | 23 |
| 79 | Y 49 | −0.0200 −0.0001 0.0001 | 4.03 | 19.484 | 23 |
| 80 | Y 49 | 0.0039 −0.0196 0.0000 | 3.02 | 16.167 | 22 |
| 81 | Y 49 | 0.0030 0.0028 −0.0196 | 2.09 | 10.767 | 23 |
| 82 | Y 51 | −0.0200 −0.0001 0.0001 | 3.20 | 16.999 | 23 |
| 83 | Y 51 | 0.0039 −0.0196 0.0000 | 3.45 | 14.827 | 23 |
| 84 | Y 51 | 0.0030 0.0028 −0.0196 | 2.32 | 12.753 | 23 |
| 85 | C 3 | −0.0200 −0.0001 0.0001 | 2.78 | 13.884 | 22 |
| 86 | C 3 | 0.0039 −0.0196 0.0000 | 22.98 | 115.026 | 23 |
| 87 | C 3 | 0.0030 0.0028 −0.0196 | 9.29 | 46.425 | 22 |
| 88 | C 7 | −0.0200 −0.0001 0.0001 | 2.64 | 13.214 | 22 |
| 89 | C 7 | 0.0039 −0.0196 0.0000 | 20.57 | 102.906 | 23 |
| 90 | C 7 | 0.0030 0.0028 −0.0196 | 12.67 | 63.316 | 23 |

## The run that the report quotes

```
DAV:  17    -0.694218319551E+03    0.13048E-03   -0.26269E-03 17432   0.229E-01    0.235E-01
DAV:  18    -0.694218199179E+03    0.12037E-03   -0.80685E-04 17400   0.224E-01    0.100E-01
DAV:  19    -0.694218216559E+03   -0.17379E-04   -0.20873E-04 17264   0.659E-02    0.251E-02
DAV:  20    -0.694218193127E+03    0.23432E-04   -0.60732E-05 16008   0.485E-02    0.204E-02
DAV:  21    -0.694218202198E+03   -0.90716E-05   -0.28541E-05 13640   0.261E-02    0.807E-03
DAV:  22    -0.694218204030E+03   -0.18320E-05   -0.79108E-06 10128   0.191E-02    0.542E-03
DAV:  23    -0.694218203531E+03    0.49963E-06   -0.19465E-06  8288   0.149E-02
   1 F= -.69421820E+03 E0= -.69421820E+03  d E =-.142611E-28  mag=    40.0000
```

```
  FREE ENERGIE OF THE ION-ELECTRON SYSTEM (eV)
  ---------------------------------------------------
  free  energy   TOTEN  =      -694.21820353 eV

  energy  without entropy=     -694.21820353  energy(sigma->0) =     -694.21820353
 POSITION                                       TOTAL-FORCE (eV/Angst)
 -----------------------------------------------------------------------------------
      0.35479      0.74258      8.33802        -0.006840     -0.024036      0.014903
      3.96913      0.75395      8.32845        -0.014291     -0.019504      0.007366
     -0.85286     -0.76798      5.52228        -0.114003     -2.366269      0.864638
      2.76535     -0.77623      5.51273        -0.001772     -0.045444      0.018178
     -0.14505      6.36553      2.68876         0.009880     -0.022144     -0.002126
      3.46930      6.37690      2.67920         0.017245     -0.026719      0.005327
     -0.85330      4.33597     -0.00413        -0.000405      0.008623     -0.005012
      2.76104      4.34734     -0.01369        -0.000616      0.009187     -0.004915
     -0.76440      0.34555      5.07041         0.063500      1.173238     -0.440501
      2.84995      0.35692      5.06084         0.000061      0.008525     -0.013853
      0.97414      6.76256      5.95637         0.002294      0.036543     -0.004060
      4.58849      6.77393      5.94681         0.044955      1.056583     -0.358529
     -2.60141      3.80407     10.40210        -0.001353     -0.011519     -0.004036
      1.01294      3.81544     10.39254        -0.001670     -0.011965     -0.003625
      2.81114      3.30404      0.62468         0.002003     -0.000770      0.015409
      6.42549      3.31541      0.61511         0.002302     -0.000310      0.015003
      0.76681      1.73657      7.62099        -0.040826      0.002747     -0.013129
      4.38116      1.74794      7.61142        -0.030629      0.000368     -0.006310
      0.91219      1.89072      2.77250        -0.005083     -0.020920      0.017995
      4.52653      1.90209      2.76294         0.014325     -0.013847      0.014749
     -0.81565      3.10352      4.67822        -0.001237     -0.028657     -0.012691
      2.79870      3.11489      4.66865        -0.002693     -0.026641     -0.013091
      0.68717     -0.46227      7.98232         0.016435      0.021873      0.006124
      4.30152     -0.45090      7.97275        -0.004200      0.016888      0.003225
      1.02538      4.00459      6.34856         0.000594     -0.014452      0.005733
      4.63973      4.01596      6.33900         0.002349     -0.016112      0.006007
     -0.39793      0.93625      9.34386         0.037226     -0.001194     -0.001214
      3.21642      0.94762      9.33430         0.036973     -0.000855      0.000283
      0.60767      6.17186      1.68292        -0.039587      0.010494      0.007313
      4.22202      6.18323      1.67335        -0.039276      0.010161      0.005802
     -0.70245      5.21739      8.25428         0.003604     -0.001576      0.004309
      2.91190      5.22876      8.24471        -0.015979     -0.008803      0.007720
      2.76235      0.37953      0.92334         0.005895     -0.000044      0.018040
      6.37670      0.39090      0.91377         0.006433     -0.002004      0.025891
     -0.55707      5.37154      3.40579         0.042295      0.005310     -0.013335
      3.05727      5.38291      3.39623         0.032213      0.007771     -0.020182
     -2.55261      6.72857     10.10345        -0.003847      0.003469      0.002135
      1.06174      6.73994     10.09388        -0.004402      0.005453     -0.005750
     -0.47743      7.57038      3.04447        -0.017895      0.021148      0.003447
      3.13691      7.58175      3.03490         0.002652      0.026190      0.006430
      0.74712      6.94902      8.12608         0.007192     -0.012984      0.001232
      4.36147      6.96039      8.11651         0.014058     -0.016019     -0.054273
      0.97266      3.84000      8.31585        -0.005471      0.001047      0.000394
      4.58701      3.85137      8.30628        -0.008116      0.002872     -0.001020
     -0.76292      3.26811      2.71094         0.005105      0.015724     -0.004782
      2.85142      3.27948      2.70137         0.007706      0.014022     -0.003260
     -0.53738      0.15909      2.90070        -0.003572      0.004366     -0.063801
      3.07697      0.17046      2.89114        -0.010594      0.007576     -0.008014
      1.00510      2.04933      5.24814         0.046731      0.047162      0.002720
      4.61945      2.06070      5.23858        -0.034449      0.047687      0.002385
      0.97649      1.51380      0.38123        -0.007602      0.020071     -0.023194
      4.59084      1.52517      0.37166        -0.012574      0.022456     -0.019940
     -0.76676      5.59431     10.64555         0.007803     -0.021525     -0.001364
      2.84759      5.60568     10.63599         0.012834     -0.023973     -0.004707
     -0.79537      5.05878      5.77864        -0.047659      0.065522      0.011769
      2.81898      5.07015      5.76907         0.031975      0.065212      0.012186
 -----------------------------------------------------------------------------------
    total drift:                               -0.000243      0.000247      0.000090
```

## Frequencies at the wave vectors that the supercell holds, in THz

(0.500, 0.000, 0.000): 1.95 2.04 2.31 2.56 3.16 3.27 3.38 3.49 3.67 3.96 4.00 4.34 4.38 4.48 4.77 4.81 5.11 5.15 5.19 5.32 5.50 5.65 5.69 5.80 6.08 6.20 6.50 6.56 6.70 6.81 7.02 7.08 7.27 7.50 7.80 7.80 8.07 8.09 8.19 8.59 8.82 8.93 9.03 9.19 9.34 9.67 9.89 10.15 10.18 10.79 11.32 11.58 12.25 12.29 13.11 13.21 13.54 14.47 15.18 15.56 16.87 17.37 18.01 18.64 19.53 19.69 19.92 20.16 20.65 20.65 21.27 21.28 25.11 25.11 32.65 32.66 39.75 39.98 40.74 40.78 44.13 44.14 62.15 62.55
